# Searches of neighbouring compositions: Sc2SnI8

DFT here is VASP in r²SCAN+rVV10. “The potential” is a learned interatomic potential.

ScSn2I7, as DFT relaxed it:
P-1; a 7.242, b 8.953, c 13.097, α 99.3, β 101.0, γ 108.2
Sc 2i 0.811 0.101 0.073
Sn 2i 0.434 0.348 0.320
Sn 2i 0.468 0.823 0.339
I 2i 0.747 0.447 0.549
I 2i 0.735 0.631 0.280
I 2i 0.495 0.777 0.007
I 2i 0.100 0.945 0.136
I 2i 0.242 0.860 0.714
I 2i 0.888 0.588 0.868
I 2i 0.754 0.954 0.550
Sc has 6 I at 2.83–2.95 Å; Sn has 5 or 6 I at 2.92–3.49 Å.

The relaxation of ScSn2I7 on the coarser k-mesh, printed by the script:
step   energy/eV  volume/Å³  force/(eV/Å)  pressure/GPa  cycles
   1   -482.6889    743.969         0.141         0.919      14
   2  -482.72606    758.941        0.1389         0.574      11
   3  -482.75244    769.565        0.0111         0.009      11

VASP's OSZICAR for ScSn2I7, on the final 4×3×2 k-mesh:
       N       E                     dE             d eps       ncg     rms          rms(c)
DAV:   1    -0.482757096535E+03   -0.48276E+03   -0.57786E+00  5888   0.148E+01    0.470E+00
DAV:   2    -0.482743608957E+03    0.13488E-01   -0.73034E-01  6384   0.772E+00    0.340E+00
DAV:   3    -0.482750124400E+03   -0.65154E-02   -0.88234E-02  6368   0.282E+00    0.217E+00
DAV:   4    -0.482754290922E+03   -0.41665E-02   -0.56845E-02  6152   0.124E+00    0.200E-01
DAV:   5    -0.482756081841E+03   -0.17909E-02   -0.22099E-02  5960   0.767E-01    0.502E-01
DAV:   6    -0.482756071038E+03    0.10803E-04   -0.12395E-03  6288   0.312E-01    0.534E-01
DAV:   7    -0.482756098639E+03   -0.27601E-04   -0.56381E-05  4600   0.105E-01    0.525E-01
DAV:   8    -0.482756232409E+03   -0.13377E-03   -0.21995E-04  5510   0.778E-02    0.838E-01
DAV:   9    -0.482755898086E+03    0.33432E-03   -0.58697E-03  5472   0.455E-01    0.105E+00
DAV:  10    -0.482755240166E+03    0.65792E-03   -0.11209E-03  5470   0.225E-01    0.705E-01
DAV:  11    -0.482755249898E+03   -0.97322E-05   -0.37528E-04  4824   0.864E-02    0.795E-01
DAV:  12    -0.482755259667E+03   -0.97687E-05   -0.15695E-05  3204   0.566E-02    0.789E-01
DAV:  13    -0.482755280832E+03   -0.21165E-04   -0.40964E-06  2688   0.368E-02    0.820E-01
DAV:  14    -0.482755137287E+03    0.14354E-03   -0.32479E-04  5838   0.110E-01    0.412E-01
DAV:  15    -0.482755143785E+03   -0.64974E-05   -0.47196E-04  5816   0.132E-01    0.113E-01
DAV:  16    -0.482755128400E+03    0.15385E-04   -0.47251E-05  4102   0.838E-02    0.117E-01
DAV:  17    -0.482755137257E+03   -0.88576E-05   -0.38776E-06  2120   0.329E-02    0.104E-01
DAV:  18    -0.482755170984E+03   -0.33727E-04   -0.91893E-06  2294   0.747E-02    0.514E-02
DAV:  19    -0.482755164169E+03    0.68157E-05   -0.38415E-05  3328   0.765E-02    0.754E-02
DAV:  20    -0.482755167706E+03   -0.35370E-05   -0.53201E-06  2016   0.470E-02
   1 F= -.48275517E+03 E0= -.48275517E+03  d E =-.239305E-32

Sc2Sn3I12, as DFT relaxed it:
P1; a 7.590, b 8.089, c 13.221, α 105.9, β 90.0, γ 117.9
Sc 0.066 0.123 0.216
Sc 0.571 0.126 0.734
Sn 0.563 0.116 0.388
Sn 0.072 0.132 0.575
Sn 0.570 0.131 0.047
I 0.135 0.878 0.684
I 0.503 0.381 0.275
I 0.031 0.377 0.416
I 0.599 0.867 0.535
I 0.087 0.871 0.336
I 0.047 0.371 0.107
I 0.630 0.865 0.177
I 0.103 0.875 0.029
I 0.003 0.372 0.775
I 0.532 0.378 0.919
I 0.553 0.381 0.614
I 0.594 0.872 0.840
Sc has 6 I at 2.82–2.97 Å; Sn has 6 I at 3.01–3.37 Å.

The relaxation of Sc2Sn3I12 on the coarser k-mesh, printed by the script:
step   energy/eV  volume/Å³  force/(eV/Å)  pressure/GPa  cycles
   1  -408.19461     661.87        0.1138         0.752      11
   2   -408.2213    675.191         0.112         0.435      11
   3  -408.23731    682.382        0.0134        -0.002      11

VASP's OSZICAR for Sc2Sn3I12, on the final 4×4×2 k-mesh:
       N       E                     dE             d eps       ncg     rms          rms(c)
DAV:   1    -0.408237453338E+03   -0.40824E+03   -0.44198E+00  6952   0.136E+01    0.420E+00
DAV:   2    -0.408223405643E+03    0.14048E-01   -0.46100E-01  7664   0.666E+00    0.275E+00
DAV:   3    -0.408237076104E+03   -0.13670E-01   -0.75098E-02  7504   0.248E+00    0.109E+00
DAV:   4    -0.408239401786E+03   -0.23257E-02   -0.20856E-02  7648   0.936E-01    0.223E-01
DAV:   5    -0.408239260423E+03    0.14136E-03   -0.17973E-03  7600   0.425E-01    0.242E-01
DAV:   6    -0.408239317830E+03   -0.57407E-04   -0.15653E-04  7024   0.123E-01    0.262E-01
DAV:   7    -0.408239078879E+03    0.23895E-03   -0.32448E-04  6448   0.101E-01    0.116E-01
DAV:   8    -0.408238917494E+03    0.16139E-03   -0.27811E-04  6856   0.789E-02    0.944E-02
DAV:   9    -0.408238923917E+03   -0.64228E-05   -0.96956E-06  3744   0.445E-02    0.103E-01
DAV:  10    -0.408238938290E+03   -0.14373E-04   -0.29689E-06  3360   0.329E-02    0.107E-01
DAV:  11    -0.408238774015E+03    0.16427E-03   -0.11614E-04  5808   0.757E-02    0.730E-02
DAV:  12    -0.408238765902E+03    0.81130E-05   -0.33714E-05  5184   0.373E-02    0.461E-02
DAV:  13    -0.408238765004E+03    0.89780E-06   -0.18006E-06  3360   0.259E-02
   1 F= -.40823877E+03 E0= -.40823877E+03  d E =-.327065E-21

SnI2, as DFT relaxed it:
R-3m; a 4.483, b 4.483, c 63.393, α 90.0, β 90.0, γ 120.0
Sn 3a 0.000 0.000 0.000
Sn 6c 0.667 0.333 0.889
I 6c 0.333 0.667 0.748
I 6c 0.333 0.667 0.971
I 6c 0.000 0.000 0.807
Sn has 6 I at 3.19 Å.

The relaxation of SnI2 on the coarser k-mesh, printed by the script:
step   energy/eV  volume/Å³  force/(eV/Å)  pressure/GPa  cycles
   1  -223.67143    393.861        0.0564        -0.488      11
   2  -223.70069    386.023        0.0596        -0.346      12
   3  -223.73061    374.041        0.0228        -0.148      11
   4  -223.73421    367.787        0.0064         0.004      10

VASP's OSZICAR for SnI2, on the final 6×6×1 k-mesh:
       N       E                     dE             d eps       ncg     rms          rms(c)
DAV:   1    -0.223714116213E+03   -0.22371E+03   -0.23461E+00  2440   0.119E+01    0.321E+00
DAV:   2    -0.223726717065E+03   -0.12601E-01   -0.17874E-01  2440   0.358E+00    0.195E+00
DAV:   3    -0.223737911049E+03   -0.11194E-01   -0.63289E-02  2552   0.145E+00    0.260E-01
DAV:   4    -0.223738355804E+03   -0.44475E-03   -0.54589E-03  2560   0.556E-01    0.184E-01
DAV:   5    -0.223738288839E+03    0.66965E-04   -0.45494E-04  2376   0.148E-01    0.143E-01
DAV:   6    -0.223738068273E+03    0.22057E-03   -0.24608E-04  2112   0.150E-01    0.645E-02
DAV:   7    -0.223737848943E+03    0.21933E-03   -0.13665E-04  2088   0.668E-02    0.140E-02
DAV:   8    -0.223737841272E+03    0.76714E-05   -0.22522E-06  1152   0.353E-02    0.721E-03
DAV:   9    -0.223737811177E+03    0.30095E-04   -0.46311E-06  1184   0.194E-02    0.180E-03
DAV:  10    -0.223737809853E+03    0.13232E-05   -0.13047E-06  1040   0.379E-02
   1 F= -.22373781E+03 E0= -.22373781E+03  d E =-.115777E-18

The lowest states of the two searches for Sc3Sn2I13, in the potential:
group  atoms  Å³/atom  meV/atom
P1        18    39.30       0.0
P1        18    39.43       0.2
P1        36    39.27       0.5
P1        18    38.98       0.7
P1        36    39.37       0.8
P1        18    39.45       1.0
P1        36    39.43       1.3
P1        18    38.66       4.6
P1        36    38.86       6.1
P1        36    40.24       8.1
P1        36    39.03       9.0
P1        36    39.11       9.0

The lowest of them:
P1; a 7.992, b 9.814, c 10.764, α 64.1, β 69.8, γ 75.4
Sc 0.470 0.311 0.251
Sc 0.197 0.137 0.698
Sc 0.025 0.586 0.423
Sn 0.567 0.675 0.792
Sn 0.898 0.014 0.123
I 0.831 0.099 0.834
I 0.923 0.684 0.168
I 0.132 0.445 0.685
I 0.972 0.870 0.435
I 0.088 0.271 0.423
I 0.247 0.835 0.694
I 0.558 0.184 0.521
I 0.350 0.427 0.993
I 0.818 0.365 0.092
I 0.396 0.609 0.261
I 0.655 0.535 0.584
I 0.315 0.025 0.941
I 0.495 0.013 0.262
Sc has 6 I at 2.75–3.01 Å; Sn has 3 or 6 I at 2.91–3.23 Å.

The lowest states of the two searches for Sc3SnI11, in the potential:
group  atoms  Å³/atom  meV/atom
P1        60    39.79       0.0
P-1       30    39.43       1.4
P-1       30    40.22       3.4
P-1       30    39.97       4.6
P1        60    39.98       4.9
P1        60    40.33       6.0
Cm        15    37.29      18.3
Pc        30    37.77      19.1
Cm        15    37.72      19.3
P1        30    37.75      21.7
P1        30    37.37      22.9
P1        30    41.02      25.4

The lowest of them:
P1; a 14.162, b 14.281, c 14.297, α 71.1, β 78.2, γ 60.9
Sc 0.082 0.226 0.360
Sc 0.592 0.978 0.592
Sc 0.414 0.056 0.358
Sc 0.919 0.311 0.113
Sc 0.587 0.481 0.115
Sc 0.409 0.559 0.881
Sc 0.086 0.222 0.859
Sc 0.580 0.981 0.093
Sc 0.418 0.056 0.851
Sc 0.915 0.314 0.614
Sc 0.583 0.480 0.622
Sc 0.421 0.555 0.380
Sn 0.938 0.818 0.596
Sn 0.063 0.719 0.877
Sn 0.848 0.926 0.186
Sn 0.153 0.610 0.288
I 0.240 0.019 0.475
I 0.579 0.859 0.972
I 0.913 0.939 0.734
I 0.759 0.769 0.695
I 0.051 0.806 0.086
I 0.429 0.930 0.728
I 0.256 0.261 0.242
I 0.920 0.183 0.993
I 0.750 0.029 0.468
I 0.572 0.107 0.221
I 0.420 0.177 0.977
I 0.251 0.508 0.005
I 0.579 0.363 0.992
I 0.070 0.108 0.237
I 0.745 0.276 0.231
I 0.087 0.345 0.983
I 0.429 0.429 0.252
I 0.243 0.768 0.778
I 0.932 0.429 0.235
I 0.762 0.518 0.998
I 0.573 0.607 0.745
I 0.423 0.677 0.003
I 0.245 0.015 0.970
I 0.578 0.859 0.470
I 0.950 0.729 0.389
I 0.750 0.781 0.202
I 0.088 0.597 0.739
I 0.419 0.934 0.230
I 0.258 0.259 0.738
I 0.914 0.191 0.490
I 0.749 0.030 0.983
I 0.584 0.099 0.722
I 0.422 0.174 0.481
I 0.253 0.506 0.491
I 0.581 0.360 0.496
I 0.071 0.111 0.733
I 0.743 0.277 0.735
I 0.081 0.353 0.480
I 0.418 0.437 0.751
I 0.250 0.756 0.272
I 0.930 0.425 0.740
I 0.756 0.521 0.503
I 0.582 0.602 0.243
I 0.423 0.678 0.501
Sc has 6 I at 2.80–2.91 Å; Sn has 4 I at 2.90–3.29 Å.

The lowest of them:
P-1; a 7.502, b 8.460, c 9.337, α 100.9, β 96.6, γ 107.3
Sc 2i 0.106 0.690 0.691
Sn 2i 0.310 0.129 0.111
I 2i 0.391 0.020 0.759
I 2i 0.981 0.268 0.015
I 2i 0.377 0.534 0.785
I 2i 0.828 0.844 0.604
I 2i 0.818 0.359 0.606
Sc has 6 I at 2.87–2.89 Å; Sn has 6 I at 2.96–3.42 Å.

The lowest of them:
P1; a 7.161, b 7.184, c 15.326, α 85.6, β 76.5, γ 71.0
Sc 0.173 0.499 0.798
Sc 0.310 0.499 0.524
Sc 0.597 0.499 0.949
Sc 0.879 0.499 0.386
Sn 0.017 0.500 0.110
I 0.308 0.755 0.082
I 0.062 0.259 0.522
I 0.850 0.748 0.934
I 0.358 0.251 0.935
I 0.125 0.743 0.392
I 0.183 0.244 0.253
I 0.917 0.262 0.808
I 0.417 0.737 0.808
I 0.008 0.750 0.664
I 0.472 0.249 0.664
I 0.707 0.756 0.254
I 0.755 0.243 0.081
I 0.629 0.255 0.392
I 0.560 0.739 0.522
Sc has 6 I at 2.82–2.92 Å; Sn has 6 I at 2.97–3.35 Å.

The lowest states of the two searches for ScSn2I7, in the potential:
group  atoms  Å³/atom  meV/atom
P-1       20    37.20       0.0
C2/m      20    39.35       1.9
P1        20    39.17       5.2
C2        20    39.34       5.5
P-1       20    39.24       6.1
P1        20    39.18       6.3
P-1       20    39.98       9.5
Cm        10    36.67       9.6
P-1       20    37.18      11.0
P-1       20    36.97      12.9
P1        30    37.53      13.3
P1        20    39.91      13.3

The lowest of them:
P-1; a 7.159, b 8.858, c 12.960, α 99.3, β 101.0, γ 108.3
Sc 2i 0.811 0.102 0.074
Sn 2i 0.433 0.346 0.321
Sn 2i 0.468 0.822 0.337
I 2i 0.748 0.446 0.549
I 2i 0.738 0.630 0.281
I 2i 0.496 0.776 0.008
I 2i 0.102 0.946 0.137
I 2i 0.241 0.857 0.713
I 2i 0.886 0.585 0.869
I 2i 0.755 0.954 0.549
Sc has 6 I at 2.81–2.92 Å; Sn has 5 or 6 I at 2.90–3.43 Å.

The lowest states of the two searches for Sc2Sn3I12, in the potential:
group  atoms  Å³/atom  meV/atom
P1        17    38.93       0.0
C2        17    39.20       0.5
P1        17    39.21       0.9
C2/m      17    38.72       3.1
C2/m      17    38.72       3.1
C2        17    39.28       3.1
C2/m      17    38.81       3.2
C2/m      17    38.83       3.2
R3        17    38.78       3.4
P-1       34    38.82       3.5
P1        34    39.12       3.6
R-3       17    38.74       3.8

The lowest of them:
P1; a 7.533, b 7.984, c 13.126, α 74.0, β 89.9, γ 61.9
Sc 0.934 0.123 0.784
Sc 0.429 0.126 0.267
Sn 0.440 0.112 0.613
Sn 0.927 0.133 0.424
Sn 0.428 0.134 0.954
I 0.866 0.875 0.317
I 0.497 0.383 0.722
I 0.971 0.379 0.585
I 0.401 0.863 0.465
I 0.918 0.868 0.664
I 0.948 0.375 0.893
I 0.371 0.862 0.825
I 0.895 0.874 0.972
I 0.996 0.374 0.223
I 0.469 0.380 0.081
I 0.443 0.382 0.386
I 0.408 0.869 0.160
Sc has 6 I at 2.80–2.95 Å; Sn has 6 I at 2.99–3.36 Å.
